# Thermal expansion and heat capacity: Na3Hg2HN6O19, polymorph S16

The nominal charges in Na3Hg2HN6O19 are Na +1, Hg +2, H +1, N +5 and O -2.

Thermal expansion and heat capacity of polymorph S16, from harmonic phonons in the learned potential
| At 300 K | Value | Error bar | The bar covers |
| --- | --- | --- | --- |
| Volume expansion, first order (10⁻⁶/K) | 121.5 | ±7.2 | supercell, mesh and strain; the two theories |
| Volume expansion, quasi-harmonic over volume (10⁻⁶/K) | 123.4 | ±7.5 | the two theories; the fit's range |
| Grüneisen parameter, αBV/Cv | 1.31 | ±0.07 | supercell, mesh and strain; the two theories |
| Cp (J/(K mol of atoms)) | 16.97 | ±0.20 | supercell, mesh and strain; the expansion's bar |
| Vibrational entropy (J/(K mol of atoms)) | 23.16 | ±0.02 | supercell, mesh and strain |
| Static bulk modulus (GPa) | 23.1 | ±0.1 | supercell, mesh and strain |
| Bulk modulus, quasi-harmonic over volume (GPa) | 19.6 | ±0.5 | the fit's range |
| Cp (J/(g K)) | 0.612 | ±0.007 | supercell, mesh and strain; the expansion's bar |
| Debye temperature of the hot limit, from the mean square frequency (K) | 1473 | not calculated | nothing |

Linear expansion of S16 at 300 K, to first order (10⁻⁶/K)
| Run | Along a | Along b | Along c | Least principal value | Middle | Greatest |
| --- | --- | --- | --- | --- | --- | --- |
| Main | 88.8 | −14.3 | 49.9 | −25.2 | 37.8 | 108.9 |
| Repeated with other settings | 63.1 | 3.4 | 50.3 | −5.9 | 32.3 | 88.1 |

Against temperature
| T (K) | Volume expansion, first order (10⁻⁶/K) | Volume expansion, quasi-harmonic over volume (10⁻⁶/K) | Cp, first order (J/(g K)) | Bulk modulus, quasi-harmonic over volume (GPa) |
| --- | --- | --- | --- | --- |
| 100 | 92.2 | 89.3 | 0.369 | 21.7 |
| 200 | 115.0 | 114.5 | 0.512 | 20.6 |
| 300 | 121.5 | 123.4 | 0.612 | 19.6 |

Sources of the error bar on the first-order volume expansion of S16, added in quadrature
| Source | Arithmetic | Change (10⁻⁶/K) |
| --- | --- | --- |
| supercell, mesh and strain | 114.56 − 121.52 | −6.96 |
| the two theories | 123.44 − 121.52 | 1.92 |

Limits and warnings
No bar covers anharmonicity beyond the quasi-harmonic level or the functional's error.
With the force constants interpolated between the supercell's own wave vectors, S16 has imaginary modes down to 0.14i THz, which are left out of any sum that meets them. At q = (0, 1/8, 1/8) in the conventional cell's reciprocal axes, interpolation gives 0.14i THz, and a supercell that holds that wave vector gives 0.27 THz. So that mode is an artefact of the interpolation.
In S16 41% of the rms force at 300 K isn't harmonic, so its values at that temperature and above are rough.
For H in S16 43% of the rms force isn't harmonic at 100 K, so that element's motion is rough from there.
No separate long-range electric term is added to the phonons, so the splitting of longitudinal from transverse optical modes is missing at Γ and rough near it.
Values above room temperature assume that the phase survives.

Wall time and hardware
The relaxation and the phonons at rest, under strain and at each volume, with their tests, in the learned potential, for S16 (62 atoms in the cell): 451 s on one H100 and 20 CPU cores, both shared with up to five other calculations.
